# Phonons of Bi in DFT: Er3Bi8Sb

Calculated with VASP (r²SCAN+rVV10) and phonopy.

## The displacements

| Run | Atom | Displacement (Å) | Energy above the undisplaced cell (meV) | Restoring force over displacement (eV/Å²) | Electronic steps |
| --- | --- | --- | --- | --- | --- |
| 1 | Bi 1 | 0.0044 0.0179 0.0078 | 0.22 | 4.575 | 10 |
| 2 | Bi 1 | −0.0044 −0.0179 −0.0078 | 1.66 | 4.831 | 10 |

## The run that the report quotes

```
DAV:   4    -0.150440552735E+04   -0.36956E-02   -0.41896E-03  9544   0.793E-01    0.121E-01
DAV:   5    -0.150440583746E+04   -0.31011E-03   -0.95431E-04 10864   0.258E-01    0.279E-02
DAV:   6    -0.150440583588E+04    0.15794E-05   -0.82555E-05 10032   0.114E-01    0.126E-02
DAV:   7    -0.150440584417E+04   -0.82887E-05   -0.58959E-05  9000   0.815E-02    0.779E-03
DAV:   8    -0.150440584963E+04   -0.54611E-05   -0.40268E-06  6536   0.342E-02    0.387E-03
DAV:   9    -0.150440585587E+04   -0.62452E-05   -0.10262E-06  4368   0.970E-03    0.118E-03
DAV:  10    -0.150440585547E+04    0.40689E-06   -0.53980E-07  4224   0.767E-03
   1 F= -.15044059E+04 E0= -.15043960E+04  d E =-.197037E-01
```

```
  FREE ENERGIE OF THE ION-ELECTRON SYSTEM (eV)
  ---------------------------------------------------
  free  energy   TOTEN  =     -1504.40585547 eV

  energy  without entropy=    -1504.38615173  energy(sigma->0) =    -1504.39600360
 POSITION                                       TOTAL-FORCE (eV/Angst)
 -----------------------------------------------------------------------------------
     -9.06768     -0.01787      2.79426         0.019742      0.085869      0.124451
    -11.32907      3.92450      2.80208         0.002924     -0.003614      0.086415
     -4.53163     10.46534     -1.20468        -0.001692      0.000693      0.085170
     -0.00000      7.84901      2.80208        -0.003808     -0.011779      0.084076
     -4.53163      2.61633     -1.20468        -0.003710     -0.002598      0.086451
     -6.79744      3.92450      2.80208        -0.003364     -0.009953      0.081975
     -9.06326      7.84901      2.80208        -0.000789     -0.000339      0.084582
    -11.32907     11.77351      2.80208         0.004586     -0.003414      0.087796
     -4.53163      7.84901      2.80208         0.000861      0.000367      0.083040
     -6.79744     11.77351      2.80208         0.000267     -0.001285      0.084268
    -11.32907      6.54084     -1.20468        -0.002891     -0.001631      0.084423
     -6.79744      6.54084     -1.20468        -0.000301     -0.000736      0.084410
     -2.26581      3.92450      2.80208         0.000223     -0.000384      0.082771
     -9.06326     10.46535      5.21144        -0.002550     -0.002515     -0.090189
    -13.59488      5.23267      1.20468        -0.001544      0.003218     -0.086149
     -9.06326      2.61634      5.21144         0.001468      0.001664     -0.088842
     -2.26581      9.15718      1.20468        -0.001064      0.000461     -0.083442
     -4.53163     13.08168      1.20468         0.000967      0.000008     -0.084021
     -9.06326      5.23267      1.20468         0.001542     -0.000749     -0.084644
    -11.32907      9.15718      1.20468        -0.000535      0.001129     -0.083891
     -6.79744      6.54084      5.21144        -0.001102     -0.052961     -0.126471
     -6.79744      9.15718      1.20468        -0.000661      0.000619     -0.084762
     -2.26581      6.54084      5.21144         0.000390      0.002017     -0.085503
     -6.79744      1.30817      1.20468        -0.011254     -0.008108     -0.074772
     -2.26581      1.30817      1.20468         0.000931      0.002866     -0.081950
     -4.53163      5.23267      1.20468         0.001365      0.001157     -0.085190
 -----------------------------------------------------------------------------------
    total drift:                                0.000283     -0.000064     -0.000116
```

## Frequencies at the wave vectors that the supercell holds, in THz

(0.077, −0.231, −0.154): 0.75 0.99 1.32 2.85 3.09 3.35

(0.154, −0.462, −0.308): 1.07 1.58 1.68 2.99 3.17 3.29

Further known sources of error: the form of the fit or interpolation; the mesh of k-points or wave vectors.
